# Thermodynamic integration for S44: KSe5Br3N4O3

Its self-consistent runs, the preliminary ones and those for corrections included. Energies and band edges depend on the cutoff and k-points, and different programs and functionals share no zero
| Program | Functional | Cutoff (eV) | Cell | Å³/atom | k-points | Energy (eV) | Pressure (GPa) | Largest force (eV/Å) |
| --- | --- | --- | --- | --- | --- | --- | --- | --- |
| VASP | r2scan+rvv10 | 600 | K2N8Se10Br6O6 | 25.640 | 7 | −357.13848 | 0.004 | 0.0771 |
| VASP | r2scan+rvv10 | 600 | K4N16Se20Br12O12 | 28.861 | 3 | −707.68931 | −0.216 | 7.4365 |
| VASP | r2scan+rvv10 | 600 | K4N16Se20Br12O12 | 29.864 | 3 | −702.23289 | 0.334 | 5.2146 |
| VASP | r2scan+rvv10 | 600 | K4N16Se20Br12O12 | 39.348 | 3 | −692.56198 | 0.225 | 12.5340 |
| VASP | r2scan+rvv10 | 600 | K4N16Se20Br12O12 | 30.919 | 3 | −702.96778 | 0.091 | 8.0986 |
| VASP | r2scan+rvv10 | 600 | K4N16Se20Br12O12 | 27.151 | 3 | −709.48972 | 0.456 | 3.3638 |
| VASP | r2scan+rvv10 | 600 | K4N16Se20Br12O12 | 38.700 | 3 | −689.98692 | 0.937 | 14.0898 |
| VASP | r2scan+rvv10 | 600 | K4N16Se20Br12O12 | 38.104 | 3 | −694.39911 | −0.093 | 13.6583 |
| VASP | r2scan+rvv10 | 600 | K4N16Se20Br12O12 | 34.294 | 3 | −695.51411 | 0.317 | 9.9997 |
| VASP | r2scan+rvv10 | 600 | K4N16Se20Br12O12 | 35.067 | 3 | −692.89786 | −0.045 | 7.2507 |
| VASP | r2scan+rvv10 | 600 | K4N16Se20Br12O12 | 37.599 | 3 | −693.41369 | −1.301 | 9.3843 |
| VASP | r2scan+rvv10 | 600 | K4N16Se20Br12O12 | 26.298 | 3 | −711.90447 | 0.777 | 6.2179 |
| VASP | r2scan+rvv10 | 600 | K4N16Se20Br12O12 | 44.597 | 3 | −682.78595 | −0.226 | 12.1026 |
| VASP | r2scan+rvv10 | 600 | K4N16Se20Br12O12 | 34.827 | 3 | −695.80137 | −0.190 | 6.5270 |
